# More states and competing phases in DFT: TlPPo3

DFT here is VASP in r²SCAN+rVV10.

Tl9Po4, as DFT relaxed it:
I4/m; a 12.771, b 12.771, c 5.402, α 90.0, β 90.0, γ 90.0
Tl 2b 0.000 0.000 0.500
Tl 8h 0.907 0.181 0.000
Tl 8h 0.898 0.406 0.500
Po 8h 0.744 0.392 0.000
Tl has 3 to 5 Po at 3.35–3.81 Å.

The relaxation of Tl9Po4 on the coarser k-mesh, printed by the script:
step   energy/eV  volume/Å³  force/(eV/Å)  pressure/GPa  cycles
   1  -710.99383    477.993        0.1584        -1.794      10
   2  -711.09601    468.495        0.1268        -1.355      11
   3  -711.18135    452.442        0.1965        -0.718      11
   4  -711.20937    433.926        0.1041          0.53      10
   5  -711.23916    442.216        0.0211        -0.055      13
   6  -711.23991    440.872        0.0193        -0.003      13
   7  -711.24091    440.473         0.008         0.013      12

VASP's OSZICAR for Tl9Po4, on the final 7×4×4 k-mesh:
       N       E                     dE             d eps       ncg     rms          rms(c)
DAV:   1    -0.711298200332E+03   -0.71130E+03   -0.37595E+00 17326   0.205E+01    0.144E+00
DAV:   2    -0.711256771436E+03    0.41429E-01   -0.45052E-01 20696   0.624E+00    0.702E-01
DAV:   3    -0.711255976318E+03    0.79512E-03   -0.60302E-02 20360   0.210E+00    0.317E-01
DAV:   4    -0.711257093918E+03   -0.11176E-02   -0.37157E-03 20416   0.616E-01    0.133E-01
DAV:   5    -0.711257388822E+03   -0.29490E-03   -0.96279E-04 20576   0.186E-01    0.290E-02
DAV:   6    -0.711257378457E+03    0.10366E-04   -0.10888E-04 18600   0.113E-01    0.876E-03
DAV:   7    -0.711257385500E+03   -0.70432E-05   -0.15627E-05 12006   0.313E-02    0.442E-03
DAV:   8    -0.711257392107E+03   -0.66065E-05   -0.19648E-06  8200   0.197E-02    0.159E-03
DAV:   9    -0.711257394193E+03   -0.20868E-05   -0.17201E-06  7666   0.124E-02
   1 F= -.71125739E+03 E0= -.71124814E+03  d E =-.185085E-01

Tl7Po3, as DFT relaxed it:
C2/m; a 20.614, b 4.938, c 6.938, α 90.0, β 109.3, γ 90.0
Tl 2c 0.000 0.000 0.500
Tl 4i 0.300 0.500 0.807
Tl 4i 0.102 0.500 0.339
Tl 4i 0.096 0.500 0.847
Po 2a 0.000 0.000 0.000
Po 4i 0.315 0.500 0.319
Tl has 4 or 5 Po at 3.33–3.90 Å.

The relaxation of Tl7Po3 on the coarser k-mesh, printed by the script:
step   energy/eV  volume/Å³  force/(eV/Å)  pressure/GPa  cycles
   1  -546.69737    362.807        0.1171        -1.897      10
   2  -546.78117    355.594        0.0647        -1.454      10
   3  -546.88482    338.266        0.1498        -0.271      10
   4  -546.92034    331.438        0.2101         0.259      11
   5  -546.94315    329.358        0.1273         0.394      10
   6  -546.95423     331.76        0.1017         0.082      11
   7  -546.96428    332.195        0.0627         0.053      11
   8  -546.96994    331.351        0.0503         0.135      11
   9  -546.97393    331.106        0.0324         0.159      11
  10  -546.97663    332.424        0.0248         0.038      11
  11   -546.9777    332.898        0.0158        -0.002      12
  12  -546.97857    333.235        0.0154         -0.03      11

VASP's OSZICAR for Tl7Po3, on the final 7×5×4 k-mesh:
       N       E                     dE             d eps       ncg     rms          rms(c)
DAV:   1    -0.546956965731E+03   -0.54696E+03   -0.33546E+00 18405   0.234E+01    0.144E+00
DAV:   2    -0.546907060288E+03    0.49905E-01   -0.36606E-01 21613   0.711E+00    0.628E-01
DAV:   3    -0.546904720484E+03    0.23398E-02   -0.55587E-02 21096   0.249E+00    0.250E-01
DAV:   4    -0.546905626754E+03   -0.90627E-03   -0.33592E-03 20861   0.611E-01    0.101E-01
DAV:   5    -0.546905847359E+03   -0.22060E-03   -0.70972E-04 21704   0.176E-01    0.224E-02
DAV:   6    -0.546905843663E+03    0.36966E-05   -0.80291E-05 19516   0.112E-01    0.723E-03
DAV:   7    -0.546905847962E+03   -0.42992E-05   -0.10174E-05 12823   0.307E-02    0.389E-03
DAV:   8    -0.546905853328E+03   -0.53659E-05   -0.13395E-06  8252   0.190E-02    0.164E-03
DAV:   9    -0.546905856069E+03   -0.27411E-05   -0.14059E-06  8215   0.113E-02
   1 F= -.54690586E+03 E0= -.54690016E+03  d E =-.113840E-01

Tl3P11, as DFT relaxed it:
Cm; a 12.840, b 9.091, c 6.756, α 90.0, β 121.3, γ 90.0
Tl 2a 0.500 0.500 0.003
Tl 2a 0.245 0.500 0.564
Tl 2a 0.997 0.500 0.707
P 2a 0.713 0.500 0.475
P 2a 0.015 0.500 0.150
P 4b 0.916 0.698 0.123
P 4b 0.159 0.817 0.608
P 2a 0.360 0.500 0.254
P 4b 0.724 0.625 0.974
P 4b 0.957 0.804 0.463
Tl has 5 neighbours at 2.82–3.77 Å (uncounted ones from 3.20); P has 3 or 4 neighbours at 2.15–3.12 Å (uncounted ones from 3.09).

The relaxation of Tl3P11 on the coarser k-mesh, printed by the script:
step   energy/eV  volume/Å³  force/(eV/Å)  pressure/GPa  cycles
   1  -254.83213     358.63        0.3516        -0.689       8
   2  -254.86862    351.468        0.3455        -0.354       9
   3  -254.92275    345.006        0.2136        -0.148       9
   4  -254.95328    337.944        0.0726         0.061       9
   5  -254.95714    335.381        0.0336         0.086       8
   6  -254.95748    335.819         0.027         0.054       9
   7  -254.95761    336.833        0.0075         0.011       9

VASP's OSZICAR for Tl3P11, on the final 4×4×4 k-mesh:
       N       E                     dE             d eps       ncg     rms          rms(c)
DAV:   1    -0.254953691713E+03   -0.25495E+03   -0.33913E+00  5264   0.136E+01    0.315E+00
DAV:   2    -0.254961541580E+03   -0.78499E-02   -0.21800E-01  5808   0.428E+00    0.248E+00
DAV:   3    -0.254971385057E+03   -0.98435E-02   -0.40030E-02  6128   0.194E+00    0.517E-01
DAV:   4    -0.254970720541E+03    0.66452E-03   -0.47192E-03  5776   0.874E-01    0.187E-01
DAV:   5    -0.254970731189E+03   -0.10648E-04   -0.61465E-04  5720   0.171E-01    0.501E-02
DAV:   6    -0.254970746517E+03   -0.15328E-04   -0.90335E-05  5576   0.116E-01    0.136E-02
DAV:   7    -0.254970750118E+03   -0.36011E-05   -0.62269E-06  2640   0.353E-02
   1 F= -.25497075E+03 E0= -.25497075E+03  d E =-.149936E-40

TlP2, as DFT relaxed it:
P21/c; a 8.350, b 5.079, c 7.572, α 90.0, β 107.3, γ 90.0
Tl 4e 0.644 0.938 0.353
P 4e 0.937 0.599 0.367
P 4e 0.839 0.226 0.677
Tl has 6 neighbours at 2.91–3.78 Å; P has 4 neighbours at 2.18–2.97 Å.

The relaxation of TlP2 on the coarser k-mesh, printed by the script:
step   energy/eV  volume/Å³  force/(eV/Å)  pressure/GPa  cycles
   1  -281.91416    316.864        0.1404        -0.644       9
   2  -281.93219    310.555        0.1368        -0.224      10
   3  -281.95175    305.878        0.0202         0.119      10
   4  -281.95342    305.833        0.0087         0.092       9
   5  -281.95364    306.634         0.004        -0.013      10

VASP's OSZICAR for TlP2, on the final 5×3×3 k-mesh:
       N       E                     dE             d eps       ncg     rms          rms(c)
DAV:   1    -0.281955869039E+03   -0.28196E+03   -0.30250E+00  3176   0.160E+01    0.282E+00
DAV:   2    -0.281948934731E+03    0.69343E-02   -0.22366E-01  3544   0.513E+00    0.215E+00
DAV:   3    -0.281956977376E+03   -0.80426E-02   -0.48295E-02  3616   0.229E+00    0.700E-01
DAV:   4    -0.281956382680E+03    0.59470E-03   -0.59277E-03  3432   0.108E+00    0.141E-01
DAV:   5    -0.281956408770E+03   -0.26090E-04   -0.72795E-04  3000   0.128E-01    0.526E-02
DAV:   6    -0.281956430140E+03   -0.21370E-04   -0.40424E-05  2680   0.628E-02    0.168E-02
DAV:   7    -0.281956429977E+03    0.16220E-06   -0.12578E-05  2112   0.413E-02
   1 F= -.28195643E+03 E0= -.28195643E+03  d E =-.591073E-22

Further known sources of error: an incomplete relaxation.
